# Powder patterns and thermal motion: SrCuHg3Au2I12, polymorph S35

DFT here is VASP in r²SCAN+rVV10.

The nominal charges in SrCuHg3Au2I12 are Sr +2, Cu +2, Hg +2, Au +1 and I -1.

Conventional cell of polymorph S35 at 300 K, from DFT's static cell and the learned potential's expansion by zero-point and thermal motion together
| Space group | a (Å) | b | c | α (°) | β | γ |
| --- | --- | --- | --- | --- | --- | --- |
| P1 | 4.430 | 16.516 | 21.341 | 104.8 | 93.3 | 93.6 |

Its highest X-ray peaks from 2θ = 3.1° to 70°, simulated for a wavelength of 1.5406 Å and lines 0.12° wide, each given by the reflection that adds the most at its top, and how far the learned potential's own cell would shift that
| h k l | d (Å) | 2θ (°) | Peak's height (highest = 100) | Shift in 2θ (°) |
| --- | --- | --- | --- | --- |
| 0 0 1 | 20.575 | 4.29 | 91 | −0.02 |
| 0 2 −2 | 7.275 | 12.16 | 100 | 0.14 |
| −1 1 2 | 4.004 | 22.18 | 30 | 0.32 |
| 1 −3 1 | 3.550 | 25.06 | 28 | 0.51 |
| 1 0 −4 | 3.480 | 25.57 | 26 | 0.21 |
| 0 4 2 | 3.424 | 26.00 | 48 | 0.10 |

Mean square displacements in S35 at 300 K, in the learned potential (Å²)
| Cu | Sr | I | Au | Hg |
| --- | --- | --- | --- | --- |
| 0.0442 | 0.0264 | 0.0358 | 0.0361 | 0.0475 |

Limits and warnings
Texture, absorption, anomalous scattering and diffuse scattering are left out.
Neutrons are strongly absorbed by natural Hg, and that absorption is left out.
In S35 52% of the rms force at 600 K isn't harmonic, so its values at that temperature and above are rough.
For Hg in S35 51% of the rms force isn't harmonic at 300 K, so that element's motion is rough from there.
No separate long-range electric term is added to the phonons, so the splitting of longitudinal from transverse optical modes is missing at Γ and rough near it.
